# A pull to the peak of the stress for TlF3: Yb5Tl3F24

Its self-consistent runs, the preliminary ones and those for corrections included. Energies and band edges depend on the cutoff and k-points, and different programs and functionals share no zero. A gap that is reported also takes in k-points off these meshes
| Program | Functional | Cutoff (eV) | Cell | Å³/atom | k-points | Energy (eV) | Band edges on its mesh (eV) | Pressure (GPa) | Largest force (eV/Å) |
| --- | --- | --- | --- | --- | --- | --- | --- | --- | --- |
| Our DFT code | r2scan+rvv10 | 500 | Tl4F12 | 12.211 | 16 | −55531.97087 | 4.3274 6.2823 | −0.009 | 0.0026 |
| Our DFT code | r2scan+rvv10 | 500 | Tl4F12 | 12.211 | 45 | −55531.97125 | 4.3262 6.2823 | −0.007 | 0.0026 |
| Our DFT code | r2scan+rvv10 | 500 | Tl4F12 | 12.264 | 20 | −55531.96824 | 4.2697 6.2286 | −0.167 | 0.0003 |
| Our DFT code | r2scan+rvv10 | 500 | Tl4F12 | 12.404 | 20 | −55531.95420 | 4.1172 6.0025 | −1.387 | 0.0006 |
| Our DFT code | r2scan+rvv10 | 500 | Tl4F12 | 12.366 | 20 | −55531.96350 | 4.1383 6.1043 | −0.835 | 0.0022 |
| Our DFT code | r2scan+rvv10 | 500 | Tl4F12 | 12.267 | 20 | −55531.96879 | 4.2604 6.2352 | −0.123 | 0.0018 |
| Our DFT code | r2scan+rvv10 | 500 | Tl4F12 | 12.267 | 20 | −55531.96879 | 4.2604 6.2342 | −0.129 | 0.0021 |
| Our DFT code | r2scan+rvv10 | 500 | Tl4F12 | 12.429 | 20 | −55531.93351 | 4.0789 6.0941 | −0.539 | 0.0003 |
| Our DFT code | r2scan+rvv10 | 500 | Tl4F12 | 12.427 | 20 | −55531.93351 | 4.0816 6.0978 | −0.515 | 0.0012 |
| Our DFT code | r2scan+rvv10 | 500 | Tl4F12 | 12.622 | 20 | −55531.82293 | 3.9008 5.9282 | −1.055 | 0.0014 |
| Our DFT code | r2scan+rvv10 | 500 | Tl4F12 | 12.622 | 20 | −55531.82296 | 3.9011 5.9303 | −1.045 | 0.0019 |
| Our DFT code | r2scan+rvv10 | 500 | Tl4F12 | 12.796 | 20 | −55531.64484 | 3.7768 5.7824 | −1.593 | 0.0084 |
| Our DFT code | r2scan+rvv10 | 500 | Tl4F12 | 12.790 | 20 | −55531.64486 | 3.7810 5.7952 | −1.509 | 0.0069 |
| Our DFT code | r2scan+rvv10 | 500 | Tl4F12 | 12.791 | 20 | −55531.64488 | 3.7805 5.7919 | −1.531 | 0.0058 |
| Our DFT code | r2scan+rvv10 | 500 | Tl4F12 | 12.940 | 20 | −55531.40720 | 3.6908 5.6706 | −2.064 | 0.0043 |
| Our DFT code | r2scan+rvv10 | 500 | Tl4F12 | 12.932 | 20 | −55531.40723 | 3.6988 5.6832 | −1.983 | 0.0062 |
| Our DFT code | r2scan+rvv10 | 500 | Tl4F12 | 13.052 | 20 | −55531.12052 | 3.6373 5.6004 | −2.433 | 0.0062 |
| Our DFT code | r2scan+rvv10 | 500 | Tl4F12 | 13.043 | 20 | −55531.12066 | 3.6485 5.6104 | −2.399 | 0.0043 |
| Our DFT code | r2scan+rvv10 | 500 | Tl4F12 | 13.134 | 20 | −55530.79978 | 3.6115 5.5649 | −2.705 | 0.0032 |
| Our DFT code | r2scan+rvv10 | 500 | Tl4F12 | 13.113 | 20 | −55530.79997 | 3.6373 5.5876 | −2.591 | 0.0072 |
| Our DFT code | r2scan+rvv10 | 500 | Tl4F12 | 13.162 | 20 | −55530.46627 | 3.6313 5.5810 | −2.641 | 0.0020 |
| Our DFT code | r2scan+rvv10 | 500 | Tl4F12 | 13.190 | 20 | −55530.15275 | 3.6131 5.5845 | −2.287 | 0.0017 |
| Our DFT code | r2scan+rvv10 | 500 | Tl4F12 | 13.210 | 20 | −55530.15314 | 3.5875 5.5615 | −2.421 | 0.0095 |
| Our DFT code | r2scan+rvv10 | 500 | Tl4F12 | 13.189 | 20 | −55530.30423 | 3.6128 5.5711 | −2.599 | 0.0014 |
| Our DFT code | r2scan+rvv10 | 500 | Tl4F12 | 13.176 | 20 | −55530.38435 | 3.6229 5.5752 | −2.643 | 0.0068 |
